# Thermal expansion and heat capacity: ScTl8FeBr12Cl2, polymorph S1031

The nominal charges in ScTl8FeBr12Cl2 are Sc +3, Tl +1, Fe +3, Br -1 and Cl -1.

Thermal expansion and heat capacity of polymorph S1031, from harmonic phonons in the learned potential
| At 300 K | Value | Error bar | The bar covers |
| --- | --- | --- | --- |
| Volume expansion, first order (10⁻⁶/K) | 110.0 | ±21.9 | supercell, mesh and strain; the two theories |
| Volume expansion, quasi-harmonic over volume (10⁻⁶/K) | 132.0 | ±23.3 | the two theories; the fit's range |
| Grüneisen parameter, αBV/Cv | 1.54 | ±0.31 | supercell, mesh and strain; the two theories |
| Cp (J/(K mol of atoms)) | 25.71 | ±0.53 | supercell, mesh and strain; the expansion's bar |
| Vibrational entropy (J/(K mol of atoms)) | 52.67 | ±0.07 | supercell, mesh and strain |
| Static bulk modulus (GPa) | 18.7 | ±0.1 | supercell, mesh and strain |
| Bulk modulus, quasi-harmonic over volume (GPa) | 14.5 | ±0.6 | the fit's range |
| Cp (J/(g K)) | 0.223 | ±0.005 | supercell, mesh and strain; the expansion's bar |
| Debye temperature of the hot limit, from the mean square frequency (K) | 202 | not calculated | nothing |

Linear expansion of S1031 at 300 K, to first order (10⁻⁶/K)
| Run | Along a | Along b | Along c | Least principal value | Middle | Greatest |
| --- | --- | --- | --- | --- | --- | --- |
| Main | 34.9 | 41.6 | 25.7 | 14.9 | 34.8 | 60.3 |
| Repeated with other settings | 39.7 | 34.1 | 28.4 | 16.3 | 37.9 | 55.9 |

Against temperature
| T (K) | Volume expansion, first order (10⁻⁶/K) | Volume expansion, quasi-harmonic over volume (10⁻⁶/K) | Cp, first order (J/(g K)) | Bulk modulus, quasi-harmonic over volume (GPa) |
| --- | --- | --- | --- | --- |
| 100 | 101.9 | 107.9 | 0.188 | 17.2 |
| 200 | 108.6 | 121.9 | 0.214 | 15.9 |
| 300 | 110.0 | 132.0 | 0.223 | 14.5 |
| 400 | 110.6 | none | 0.229 | none |

Sources of the error bar on the first-order volume expansion of S1031, added in quadrature
| Source | Arithmetic | Change (10⁻⁶/K) |
| --- | --- | --- |
| supercell, mesh and strain | 110.07 − 110.05 | 0.02 |
| the two theories | 131.96 − 110.05 | 21.91 |

Limits and warnings
No bar covers anharmonicity beyond the quasi-harmonic level or the functional's error.
With the force constants interpolated between the supercell's own wave vectors, S1031 has imaginary modes down to 0.10i THz, which are left out of any sum that meets them. At q = (−1/11, −1/11, −1/11) in the conventional cell's reciprocal axes, interpolation gives 0.10i THz, and a supercell that holds that wave vector gives 0.18 THz. So that mode is an artefact of the interpolation.
The potential has no spins, so magnetic order, its heat capacity and its coupling to the lattice are left out.
In S1031 54% of the rms force at 600 K isn't harmonic, so its values at that temperature and above are rough.
For Tl in S1031 47% of the rms force isn't harmonic at 300 K, so that element's motion is rough from there.
No separate long-range electric term is added to the phonons, so the splitting of longitudinal from transverse optical modes is missing at Γ and rough near it.
Values above room temperature assume that the phase survives.

Wall time and hardware
The relaxation and the phonons at rest, under strain and at each volume, with their tests, in the learned potential, for S1031 (24 atoms in the cell): 10 s on one H100 and 20 CPU cores, both shared with up to five other calculations.


The route over volume fits a parabola to the phonons' free energy and entropy. On the same volumes, other polynomials give:
| T (K) | Fit | Volume expansion (10⁻⁶/K) | Bulk modulus (GPa) |
| --- | --- | --- | --- |
| 300 | Parabola, as above | 132.0 | 14.5 |
| 300 | Cubic | 102.2 | 18.1 |
| 300 | Quartic | 88.5 | 21.1 |
So these quasi-harmonic values hang on the fit's order, which no bar covers. The higher orders also follow the noise more, so they
  don't replace the parabola's.